# A shear to the peak of the stress for F1: SrCoCu3O4

Its self-consistent runs, the preliminary ones and those for corrections included. Energies and band edges depend on the cutoff and k-points, and different programs and functionals share no zero. A gap that is reported also takes in k-points off these meshes
| Program | Functional | Cutoff (eV) | Cell | Å³/atom | k-points | Energy (eV) | Band edges on its mesh (eV) | Pressure (GPa) | Largest force (eV/Å) |
| --- | --- | --- | --- | --- | --- | --- | --- | --- | --- |
| Our DFT code | r2scan+rvv10 (spin) | 500 | Sr2Cu6Co2O8 | 13.492 | 14 | −61697.29297 | 9.8180 10.4308 | −0.103 | 0.0298 |
| Our DFT code | r2scan+rvv10 (spin) | 500 | Sr2Cu6Co2O8 | 13.488 | 24 | −61697.29320 | 9.8247 10.4485 | 0.010 | 0.0069 |
| Our DFT code | r2scan+rvv10 (spin) | 500 | Sr2Cu6Co2O8 | 13.488 | 75 | −61697.29321 | 9.8248 10.4158 | 0.010 | 0.0069 |
| Our DFT code | r2scan+rvv10 (spin) | 500 | Sr2Cu6Co2O8 | 13.488 | 57 | −61697.29322 | 9.8248 10.4158 | 0.010 | 0.0069 |
| Our DFT code | r2scan+rvv10 (spin) | 500 | Sr2Cu6Co2O8 | 13.488 | 46 | −61697.29028 | 9.8081 10.4057 | 0.015 | 0.0023 |
| Our DFT code | r2scan+rvv10 (spin) | 500 | Sr2Cu6Co2O8 | 13.623 | 46 | −61697.27772 | 9.6602 10.2587 | −1.095 | 0.0028 |
| Our DFT code | r2scan+rvv10 (spin) | 500 | Sr2Cu6Co2O8 | 13.623 | 46 | −61697.28003 | 9.6602 10.2532 | −1.029 | 0.0019 |
| Our DFT code | r2scan+rvv10 (spin) | 500 | Sr2Cu6Co2O8 | 13.623 | 46 | −61697.28165 | 9.6566 10.2751 | −0.848 | 0.0002 |
| Our DFT code | r2scan+rvv10 (spin) | 500 | Sr2Cu6Co2O8 | 13.488 | 46 | −61697.29032 | 9.8087 10.4041 | −0.003 | 0.0009 |
| Our DFT code | r2scan+rvv10 (spin) | 500 | Sr2Cu6Co2O8 | 13.488 | 46 | −61697.29032 | 9.8093 10.4049 | 0.003 | 0.0013 |
| Our DFT code | r2scan+rvv10 (spin) | 500 | Sr2Cu6Co2O8 | 13.488 | 46 | −61697.29032 | 9.8092 10.4047 | 0.001 | 0.0011 |
| Our DFT code | r2scan+rvv10 (spin) | 500 | Sr2Cu6Co2O8 | 13.487 | 46 | −61697.24693 | 9.7614 10.3648 | −0.070 | 0.0013 |
| Our DFT code | r2scan+rvv10 (spin) | 500 | Sr2Cu6Co2O8 | 13.474 | 46 | −61697.24702 | 9.7765 10.3768 | 0.013 | 0.0019 |
| Our DFT code | r2scan+rvv10 (spin) | 500 | Sr2Cu6Co2O8 | 13.475 | 46 | −61697.24701 | 9.7756 10.3752 | 0.006 | 0.0010 |
| Our DFT code | r2scan+rvv10 (spin) | 500 | Sr2Cu6Co2O8 | 13.476 | 46 | −61697.24699 | 9.7755 10.3741 | −0.001 | 0.0015 |
| Our DFT code | r2scan+rvv10 (spin) | 500 | Sr2Cu6Co2O8 | 13.459 | 46 | −61697.10628 | 9.7371 10.3166 | −0.135 | 0.0004 |
| Our DFT code | r2scan+rvv10 (spin) | 500 | Sr2Cu6Co2O8 | 13.439 | 46 | −61697.10636 | 9.7618 10.3340 | −0.019 | 0.0013 |
| Our DFT code | r2scan+rvv10 (spin) | 500 | Sr2Cu6Co2O8 | 13.436 | 46 | −61697.10634 | 9.7660 10.3373 | 0.001 | 0.0019 |
| Our DFT code | r2scan+rvv10 (spin) | 500 | Sr2Cu6Co2O8 | 13.395 | 46 | −61696.86896 | 9.7646 10.2789 | −0.131 | 0.0012 |
| Our DFT code | r2scan+rvv10 (spin) | 500 | Sr2Cu6Co2O8 | 13.375 | 46 | −61696.86844 | 9.7906 10.2957 | −0.013 | 0.0019 |
| Our DFT code | r2scan+rvv10 (spin) | 500 | Sr2Cu6Co2O8 | 13.372 | 46 | −61696.86835 | 9.7959 10.2987 | −0.001 | 0.0016 |
| Our DFT code | r2scan+rvv10 (spin) | 500 | Sr2Cu6Co2O8 | 13.305 | 46 | −61695.94053 |  | −0.448 | 0.0048 |
| Our DFT code | r2scan+rvv10 (spin) | 500 | Sr2Cu6Co2O8 | 13.305 | 86 | −61696.49453 | 9.6659 10.3497 | 0.028 | 0.0072 |
| Our DFT code | r2scan+rvv10 (spin) | 500 | Sr2Cu6Co2O8 | 13.310 | 46 | −61696.52999 | 9.6221 10.3515 | −0.124 | 0.0086 |
| Our DFT code | r2scan+rvv10 (spin) | 500 | Sr2Cu6Co2O8 | 13.294 | 46 | −61696.52879 | 9.6424 10.3712 | 0.030 | 0.0087 |
| Our DFT code | r2scan+rvv10 (spin) | 500 | Sr2Cu6Co2O8 | 13.296 | 46 | −61696.52925 | 9.6394 10.3683 | 0.005 | 0.0079 |
| Our DFT code | r2scan+rvv10 (spin) | 500 | Sr2Cu6Co2O8 | 13.217 | 46 | −61696.13547 | 9.6391 10.3099 | −0.176 | 0.0009 |
| Our DFT code | r2scan+rvv10 (spin) | 500 | Sr2Cu6Co2O8 | 13.220 | 46 | −61696.14071 | 9.6745 10.2946 | −0.235 | 0.0068 |
| Our DFT code | r2scan+rvv10 (spin) | 500 | Sr2Cu6Co2O8 | 13.196 | 46 | −61696.13312 | 9.7090 10.3209 | 0.038 | 0.0109 |
| Our DFT code | r2scan+rvv10 (spin) | 500 | Sr2Cu6Co2O8 | 13.201 | 46 | −61696.13374 | 9.7029 10.3150 | −0.002 | 0.0085 |
| Our DFT code | r2scan+rvv10 (spin) | 500 | Sr2Cu6Co2O8 | 13.102 | 46 | −61695.65872 | 9.7867 10.2259 | 0.199 | 0.0035 |
| Our DFT code | r2scan+rvv10 (spin) | 500 | Sr2Cu6Co2O8 | 13.124 | 46 | −61695.65643 | 9.7692 10.1961 | 0.010 | 0.0104 |
| Our DFT code | r2scan+rvv10 (spin) | 500 | Sr2Cu6Co2O8 | 13.042 | 46 | −61695.23634 |  | 2.077 | 0.0066 |
| Our DFT code | r2scan+rvv10 (spin) | 500 | Sr2Cu6Co2O8 | 13.042 | 86 | −61695.86803 |  | −0.200 | 0.0094 |
| Our DFT code | r2scan+rvv10 (spin) | 500 | Sr2Cu6Co2O8 | 12.847 | 86 | −61695.99221 |  | 0.139 | 0.0097 |
| Our DFT code | r2scan+rvv10 (spin) | 500 | Sr2Cu6Co2O8 | 12.666 | 86 | −61696.04226 |  | 0.399 | 0.0039 |
| Our DFT code | r2scan+rvv10 (spin) | 500 | Sr2Cu6Co2O8 | 12.727 | 86 | −61696.05037 |  | −0.021 | 0.0050 |
| Our DFT code | r2scan+rvv10 (spin) | 500 | Sr2Cu6Co2O8 | 12.776 | 86 | −61696.05274 |  | −0.220 | 0.0127 |
| Our DFT code | r2scan+rvv10 (spin) | 500 | Sr2Cu6Co2O8 | 12.753 | 86 | −61696.05351 |  | −0.028 | 0.0026 |
| Our DFT code | r2scan+rvv10 (spin) | 500 | Sr2Cu6Co2O8 | 12.748 | 86 | −61696.05354 |  | 0.013 | 0.0016 |
| Our DFT code | r2scan+rvv10 (spin) | 500 | Sr2Cu6Co2O8 | 12.749 | 86 | −61696.05355 |  | 0.001 | 0.0026 |
| Our DFT code | r2scan+rvv10 (spin) | 500 | Sr2Cu6Co2O8 | 12.750 | 86 | −61696.05354 |  | −0.002 | 0.0018 |
| Our DFT code | r2scan+rvv10 (spin) | 500 | Sr2Cu6Co2O8 | 13.163 | 46 | −61695.90264 | 9.7341 10.2641 | −0.064 | 0.0097 |
| Our DFT code | r2scan+rvv10 (spin) | 500 | Sr2Cu6Co2O8 | 13.158 | 46 | −61695.90215 | 9.7395 10.2705 | 0.007 | 0.0068 |
| Our DFT code | r2scan+rvv10 (spin) | 500 | Sr2Cu6Co2O8 | 13.084 | 46 | −61695.40539 |  | 0.285 | 0.0110 |
| Our DFT code | r2scan+rvv10 (spin) | 500 | Sr2Cu6Co2O8 | 13.107 | 46 | −61695.40938 |  | 0.033 | 0.0108 |
| Our DFT code | r2scan+rvv10 (spin) | 500 | Sr2Cu6Co2O8 | 13.109 | 46 | −61695.41071 |  | −0.003 | 0.0107 |
| Our DFT code | r2scan+rvv10 (spin) | 500 | Sr2Cu6Co2O8 | 13.142 | 46 | −61695.78062 | 9.7535 10.2378 | −0.042 | 0.0092 |
| Our DFT code | r2scan+rvv10 (spin) | 500 | Sr2Cu6Co2O8 | 13.139 | 46 | −61695.77909 | 9.7566 10.2413 | 0.006 | 0.0084 |
